# Searches of neighbouring compositions: SbWS4F

DFT here is VASP in r²SCAN+rVV10. “The potential” is a learned interatomic potential.

Sb3S4F, as DFT relaxed it:
Pc; a 4.340, b 7.614, c 11.729, α 90.0, β 90.3, γ 90.0
Sb 2a 0.427 0.807 0.287
Sb 2a 0.083 0.396 0.512
Sb 2a 0.437 0.208 0.152
S 2a 0.066 0.432 0.722
S 2a 0.096 0.928 0.800
S 2a 0.534 0.905 0.084
S 2a 0.050 0.730 0.499
F 2a 0.552 0.543 0.002
Sb has 3 or 4 S/F at 2.09–2.55 Å.

The relaxation of Sb3S4F on the coarser k-mesh, printed by the script:
step   energy/eV  volume/Å³  force/(eV/Å)  pressure/GPa  cycles
   1  -230.57543    381.605        0.3489         1.476      10
   2   -230.5794    389.287        0.3414         1.065      13
   3  -230.61549    389.096        0.0557        -0.018      15
   4  -230.61999    387.034        0.0352         0.046      13
   5  -230.62009    387.532        0.0086         0.026      15

VASP's OSZICAR for Sb3S4F, on the final 5×3×2 k-mesh:
       N       E                     dE             d eps       ncg     rms          rms(c)
DAV:   1    -0.230589682200E+03   -0.23059E+03   -0.46224E+00  4680   0.186E+01    0.263E+00
DAV:   2    -0.230612127010E+03   -0.22445E-01   -0.35238E-01  4664   0.725E+00    0.188E+00
DAV:   3    -0.230624457218E+03   -0.12330E-01   -0.76407E-02  4696   0.304E+00    0.507E-01
DAV:   4    -0.230624434647E+03    0.22571E-04   -0.83899E-03  4624   0.162E+00    0.181E-01
DAV:   5    -0.230624440778E+03   -0.61309E-05   -0.21558E-03  4416   0.418E-01    0.853E-02
DAV:   6    -0.230624512100E+03   -0.71322E-04   -0.37988E-04  4304   0.289E-01    0.479E-02
DAV:   7    -0.230624505714E+03    0.63854E-05   -0.11130E-04  3704   0.126E-01    0.179E-02
DAV:   8    -0.230624498952E+03    0.67626E-05   -0.34289E-05  2760   0.952E-02    0.639E-03
DAV:   9    -0.230624494277E+03    0.46751E-05   -0.11800E-05  2368   0.363E-02
   1 F= -.23062449E+03 E0= -.23062449E+03  d E =-.400719E-18

Sb3S2F5, as DFT relaxed it:
P1; a 4.238, b 8.940, c 10.510, α 94.0, β 96.3, γ 90.5
Sb 0.793 0.127 0.810
Sb 0.697 0.353 0.140
Sb 0.304 0.991 0.229
Sb 0.191 0.692 0.848
Sb 0.309 0.375 0.523
Sb 0.858 0.744 0.430
S 0.712 0.791 0.201
S 0.282 0.946 0.455
S 0.703 0.203 0.325
S 0.208 0.537 0.341
F 0.154 0.299 0.110
F 0.315 0.171 0.785
F 0.661 0.739 0.843
F 0.120 0.824 0.711
F 0.765 0.449 0.545
F 0.305 0.547 0.657
F 0.213 0.874 0.963
F 0.768 0.173 0.631
F 0.830 0.339 0.859
F 0.630 0.160 0.032
Sb has 3 or 4 S/F at 1.92–2.60 Å.

The relaxation of Sb3S2F5 on the coarser k-mesh, printed by the script:
step   energy/eV  volume/Å³  force/(eV/Å)  pressure/GPa  cycles
   1  -246.03037    398.818        0.7444         1.546      13
   2  -246.02929    390.891        0.7644         1.959      13
   3  -246.09485    393.809        0.2498          0.51      12
   4  -246.10029     393.82        0.0973        -0.069      14
   5   -246.1059    393.268        0.0686        -0.107      11
   6  -246.10658    392.134        0.0562         0.038      13
   7  -246.10677    392.684        0.0205         0.092      12
   8  -246.10565    395.202        0.0395        -0.033      12
   9  -246.10611     394.76        0.0131         0.015      13

VASP's OSZICAR for Sb3S2F5, on the final 6×3×3 k-mesh:
       N       E                     dE             d eps       ncg     rms          rms(c)
DAV:   1    -0.246109819853E+03   -0.24611E+03   -0.50298E+00 11952   0.359E+01    0.205E+00
DAV:   2    -0.246119715674E+03   -0.98958E-02   -0.62531E-01 12968   0.114E+01    0.162E+00
DAV:   3    -0.246114609494E+03    0.51062E-02   -0.10091E-01 13072   0.413E+00    0.817E-01
DAV:   4    -0.246112486104E+03    0.21234E-02   -0.19424E-02 12952   0.270E+00    0.289E-01
DAV:   5    -0.246111417840E+03    0.10683E-02   -0.64486E-03 13040   0.117E+00    0.113E-01
DAV:   6    -0.246111251782E+03    0.16606E-03   -0.13870E-03 12696   0.641E-01    0.704E-02
DAV:   7    -0.246111066863E+03    0.18492E-03   -0.45622E-04 12576   0.509E-01    0.320E-02
DAV:   8    -0.246111075185E+03   -0.83221E-05   -0.23955E-04 11800   0.214E-01    0.170E-02
DAV:   9    -0.246111052833E+03    0.22352E-04   -0.19666E-05  6336   0.157E-01    0.947E-03
DAV:  10    -0.246111061855E+03   -0.90222E-05   -0.61663E-05  9400   0.105E-01    0.593E-03
DAV:  11    -0.246111064014E+03   -0.21583E-05   -0.46728E-06  5104   0.455E-02
   1 F= -.24611106E+03 E0= -.24611106E+03  d E =-.286939E-33

Sb2S5, as DFT relaxed it:
P21/c; a 8.055, b 5.970, c 14.999, α 90.0, β 104.1, γ 90.0
Sb 4e 0.418 0.081 0.118
Sb 4e 0.908 0.122 0.091
S 4e 0.793 0.054 0.314
S 4e 0.107 0.259 0.485
S 4e 0.761 0.112 0.777
S 4e 0.297 0.124 0.807
S 4e 0.625 0.245 0.984
Sb has 3 or 4 S at 2.44–2.90 Å; S–S contacts of 2.07–2.08 Å.

The relaxation of Sb2S5 on the coarser k-mesh, printed by the script:
step   energy/eV  volume/Å³  force/(eV/Å)  pressure/GPa  cycles
   1  -364.16962    688.326        0.2735         1.156      11
   2  -364.18595    702.181        0.2598         0.765      11
   3  -364.28237    698.592        0.1471         0.476      11
   4  -364.32743    696.164        0.0699         0.252      12
   5  -364.33848    695.301        0.0247         0.031      11
   6  -364.21513    695.301        0.1238         0.124      13
   7  -364.20568    709.297        0.1156        -0.236      11
   8  -364.24899    697.188        0.0448         0.135      10
   9  -364.25567     697.12        0.0485         0.146      11
  10  -364.25853    699.549        0.0229         0.047      12

VASP's OSZICAR for Sb2S5, on the final 4×3×2 k-mesh:
       N       E                     dE             d eps       ncg     rms          rms(c)
DAV:   1    -0.364233710404E+03   -0.36423E+03   -0.73018E+00  6904   0.142E+01    0.378E+00
DAV:   2    -0.364244698958E+03   -0.10989E-01   -0.43866E-01  6728   0.783E+00    0.260E+00
DAV:   3    -0.364259584943E+03   -0.14886E-01   -0.14937E-01  7176   0.331E+00    0.374E-01
DAV:   4    -0.364258248444E+03    0.13365E-02   -0.21082E-02  6448   0.183E+00    0.304E-01
DAV:   5    -0.364257929264E+03    0.31918E-03   -0.46271E-03  6936   0.670E-01    0.154E-01
DAV:   6    -0.364258115580E+03   -0.18632E-03   -0.61955E-04  6752   0.186E-01    0.755E-02
DAV:   7    -0.364258033791E+03    0.81790E-04   -0.39169E-05  3408   0.107E-01    0.356E-02
DAV:   8    -0.364258079516E+03   -0.45725E-04   -0.10605E-05  3072   0.756E-02    0.130E-02
DAV:   9    -0.364258067801E+03    0.11715E-04   -0.81300E-06  3000   0.435E-02    0.242E-03
DAV:  10    -0.364258067129E+03    0.67174E-06   -0.72578E-06  2808   0.589E-02
   1 F= -.36425807E+03 E0= -.36425807E+03  d E =-.348143E-17

Sb4S5F2, as DFT relaxed it:
P21; a 11.424, b 4.140, c 11.470, α 90.0, β 111.9, γ 90.0
Sb 2a 0.648 0.991 0.544
Sb 2a 0.122 0.442 0.625
Sb 2a 0.849 0.646 0.938
Sb 2a 0.403 0.743 0.858
S 2a 0.958 0.027 0.606
S 2a 0.709 0.587 0.403
S 2a 0.045 0.543 0.895
S 2a 0.422 0.632 0.080
S 2a 0.447 0.067 0.360
F 2a 0.274 0.069 0.864
F 2a 0.812 0.982 0.803
Sb has 3 S/F at 2.00–2.59 Å.

The relaxation of Sb4S5F2 on the coarser k-mesh, printed by the script:
step   energy/eV  volume/Å³  force/(eV/Å)  pressure/GPa  cycles
   1  -309.95828    495.888        0.3504         1.447      15
   2  -309.96644    505.872        0.3403         0.983      17
   3  -310.00932    503.172        0.0376         0.113      12

VASP's OSZICAR for Sb4S5F2, on the final 6×2×2 k-mesh:
       N       E                     dE             d eps       ncg     rms          rms(c)
DAV:   1    -0.310165551195E+03   -0.31017E+03   -0.55175E+00  7800   0.261E+01    0.367E+00
DAV:   2    -0.309990125764E+03    0.17543E+00   -0.11018E+00  8400   0.144E+01    0.211E+00
DAV:   3    -0.310009759127E+03   -0.19633E-01   -0.63143E-01  8408   0.821E+00    0.157E+00
DAV:   4    -0.309991761723E+03    0.17997E-01   -0.13654E-01  8328   0.467E+00    0.107E+00
DAV:   5    -0.309994660146E+03   -0.28984E-02   -0.22001E-02  8432   0.150E+00    0.362E-01
DAV:   6    -0.309994117855E+03    0.54229E-03   -0.88784E-03  8080   0.157E+00    0.132E-01
DAV:   7    -0.309994267272E+03   -0.14942E-03   -0.27695E-03  7592   0.340E-01    0.116E-01
DAV:   8    -0.309994146986E+03    0.12029E-03   -0.28528E-04  6536   0.207E-01    0.683E-02
DAV:   9    -0.309994061086E+03    0.85900E-04   -0.68201E-04  6696   0.291E-01    0.447E-02
DAV:  10    -0.309994079902E+03   -0.18816E-04   -0.15777E-04  6352   0.113E-01    0.395E-02
DAV:  11    -0.309994071063E+03    0.88386E-05   -0.28543E-05  4560   0.706E-02    0.211E-02
DAV:  12    -0.309994064360E+03    0.67033E-05   -0.54281E-05  5000   0.890E-02    0.460E-03
DAV:  13    -0.309994064664E+03   -0.30379E-06   -0.11734E-05  3488   0.353E-02
   1 F= -.30999406E+03 E0= -.30999406E+03  d E =-.241048E-18

SbS2, as DFT relaxed it:
C2/m; a 15.336, b 3.914, c 11.575, α 90.0, β 124.3, γ 90.0
Sb 4i 0.812 0.500 0.421
Sb 4i 0.883 0.500 0.086
S 4i 0.833 0.500 0.648
S 4i 0.787 0.000 0.144
S 4i 0.419 0.500 0.949
S 4i 0.032 0.000 0.441
Sb has 5 S at 2.47–2.79 Å; S–S contacts of 2.07–2.08 Å.

The relaxation of SbS2 on the coarser k-mesh, printed by the script:
step   energy/eV  volume/Å³  force/(eV/Å)  pressure/GPa  cycles
   1  -166.90926    309.441        0.1253        -0.635      11
   2  -166.95764    303.259        0.1265        -0.374      10
   3  -167.00135    297.736        0.1148        -0.257      11
   4  -167.03037    291.747        0.1022        -0.037      10
   5  -167.03974    285.989        0.1308         0.128      10
   6  -167.04099    286.974        0.0388         0.085      10
   7  -167.04096    287.574        0.0312         0.012      10
   8   -167.0416    287.187        0.0163         0.035       9

VASP's OSZICAR for SbS2, on the final 6×3×3 k-mesh:
       N       E                     dE             d eps       ncg     rms          rms(c)
DAV:   1    -0.167035483068E+03   -0.16704E+03   -0.30958E+00  5920   0.168E+01    0.219E+00
DAV:   2    -0.167038680762E+03   -0.31977E-02   -0.23345E-01  6280   0.757E+00    0.157E+00
DAV:   3    -0.167048027642E+03   -0.93469E-02   -0.68470E-02  6808   0.251E+00    0.422E-01
DAV:   4    -0.167047257893E+03    0.76975E-03   -0.11023E-02  6208   0.147E+00    0.206E-01
DAV:   5    -0.167047148769E+03    0.10912E-03   -0.12967E-03  6776   0.432E-01    0.666E-02
DAV:   6    -0.167047220621E+03   -0.71852E-04   -0.13634E-04  6192   0.163E-01    0.508E-02
DAV:   7    -0.167047169278E+03    0.51343E-04   -0.10485E-05  3352   0.587E-02    0.239E-02
DAV:   8    -0.167047196267E+03   -0.26989E-04   -0.23920E-06  2784   0.543E-02    0.851E-03
DAV:   9    -0.167047191166E+03    0.51010E-05   -0.25100E-06  2760   0.323E-02    0.851E-04
DAV:  10    -0.167047190694E+03    0.47210E-06   -0.18643E-06  2568   0.437E-02
   1 F= -.16704719E+03 E0= -.16704719E+03  d E =-.348834E-22

Sb2S3, as DFT relaxed it:
Pnma; a 11.475, b 3.845, c 11.196, α 90.0, β 90.0, γ 90.0
Sb 4c 0.852 0.750 0.465
Sb 4c 0.971 0.250 0.173
S 4c 0.876 0.750 0.061
S 4c 0.049 0.750 0.377
S 4c 0.295 0.250 0.191
Sb has 3 or 5 S at 2.47–2.84 Å.

The relaxation of Sb2S3 on the coarser k-mesh, printed by the script:
step   energy/eV  volume/Å³  force/(eV/Å)  pressure/GPa  cycles
   1  -302.89899    516.217        0.0792        -0.715       8
   2   -302.9469    505.945         0.094        -0.321      10
   3  -302.97027    494.405         0.021         0.023      11
   4  -302.97077    493.942        0.0089         0.078       9

VASP's OSZICAR for Sb2S3, on the final 6×2×2 k-mesh:
       N       E                     dE             d eps       ncg     rms          rms(c)
DAV:   1    -0.302974441278E+03   -0.30297E+03   -0.69803E+00  7000   0.150E+01    0.329E+00
DAV:   2    -0.302944178134E+03    0.30263E-01   -0.40255E-01  7224   0.874E+00    0.234E+00
DAV:   3    -0.302962520604E+03   -0.18342E-01   -0.15307E-01  7768   0.275E+00    0.724E-01
DAV:   4    -0.302960454664E+03    0.20659E-02   -0.21631E-02  7176   0.232E+00    0.262E-01
DAV:   5    -0.302960304335E+03    0.15033E-03   -0.34675E-03  7104   0.706E-01    0.856E-02
DAV:   6    -0.302960354734E+03   -0.50399E-04   -0.45121E-04  6904   0.300E-01    0.515E-02
DAV:   7    -0.302960303303E+03    0.51431E-04   -0.44064E-05  4416   0.118E-01    0.217E-02
DAV:   8    -0.302960338075E+03   -0.34772E-04   -0.76585E-06  3352   0.902E-02    0.810E-03
DAV:   9    -0.302960330172E+03    0.79032E-05   -0.55113E-06  3224   0.472E-02    0.191E-03
DAV:  10    -0.302960332934E+03   -0.27624E-05   -0.42708E-06  3112   0.563E-02
   1 F= -.30296033E+03 E0= -.30296033E+03  d E =-.212832E-20

WS2, as DFT relaxed it:
R3m; a 3.172, b 3.172, c 18.691, α 90.0, β 90.0, γ 120.0
W 3a 0.667 0.333 0.333
S 3a 0.333 0.667 0.249
S 3a 0.667 0.333 0.083
W has 6 S at 2.41 Å.

The relaxation of WS2 on the coarser k-mesh, printed by the script:
step  energy/eV  volume/Å³  force/(eV/Å)  pressure/GPa  cycles
   1  -71.53157     57.005        0.0305        -1.959       9
   2  -71.53966     55.867        0.0245        -1.489      10
   3  -71.54477     53.664        0.0147         0.547      11
   4  -71.54567     54.423        0.0093         0.079       9
   5  -71.54575     54.303        0.0007         0.058       9

VASP's OSZICAR for WS2, on the final 8×9×4 k-mesh:
       N       E                     dE             d eps       ncg     rms          rms(c)
DAV:   1    -0.715580273194E+02   -0.71558E+02   -0.85244E-01  8456   0.641E+00    0.334E+01
DAV:   2    -0.715469402266E+02    0.11087E-01   -0.73968E-02  9476   0.118E+00    0.206E+01
DAV:   3    -0.715542932980E+02   -0.73531E-02   -0.47546E-02  9268   0.991E-01    0.855E-01
DAV:   4    -0.715471788317E+02    0.71145E-02   -0.22818E-02  8668   0.592E-01    0.187E-01
DAV:   5    -0.715475467520E+02   -0.36792E-03   -0.10626E-03  9196   0.181E-01    0.433E-01
DAV:   6    -0.715475427840E+02    0.39680E-05   -0.59547E-05 10116   0.407E-02    0.211E-01
DAV:   7    -0.715475456046E+02   -0.28206E-05   -0.24997E-06  9252   0.966E-03    0.656E-02
DAV:   8    -0.715475444787E+02    0.11259E-05   -0.56508E-07  5656   0.499E-03    0.143E-02
DAV:   9    -0.715475447410E+02   -0.26229E-06   -0.49940E-08  4808   0.154E-03
   1 F= -.71547545E+02 E0= -.71547545E+02  d E =-.313206E-84

The lowest states of the two searches for SbS2, in the potential:
group  atoms  Å³/atom  meV/atom
C2        12    23.41       0.0
C2        12    23.39       0.0
Cc        12    23.68       0.6
Cc        12    23.68       0.6
P21       24    23.43       7.3
P21       24    23.43       7.3
P-1       12    23.49      10.2
P-1       12    23.47      10.2
C2/c      12    24.71      10.8
P1        24    23.32      11.2
C2/c      24    23.36      12.2
P1        24    23.80      13.7

The lowest of them:
C2; a 15.185, b 3.964, c 11.322, α 90.0, β 124.5, γ 90.0
Sb 4c 0.688 0.534 0.081
Sb 4c 0.117 0.050 0.412
S 4c 0.969 0.459 0.062
S 4c 0.918 0.491 0.448
S 4c 0.288 0.993 0.647
S 4c 0.166 0.972 0.849
Sb has 4 or 5 S at 2.46–2.93 Å; S–S contacts of 2.08–2.09 Å.

The lowest states of the two searches for Sb3S4F, in the potential:
group  atoms  Å³/atom  meV/atom
Pc        16    23.85       0.0
P1        16    24.29       3.2
P1        16    24.28       3.2
Pc        16    23.11       3.9
Pc        16    24.05       4.2
P1        16    22.43       5.3
P1        32    22.50       6.9
P1        32    24.25       7.0
Pc        16    22.22       7.3
P1        32    24.23       8.0
P1        32    22.37       8.2
P1        32    22.41       8.5

The lowest of them:
Pc; a 4.317, b 7.600, c 11.632, α 90.0, β 91.0, γ 90.0
Sb 2a 0.435 0.809 0.284
Sb 2a 0.075 0.404 0.510
Sb 2a 0.438 0.208 0.154
S 2a 0.066 0.429 0.721
S 2a 0.100 0.928 0.801
S 2a 0.537 0.909 0.084
S 2a 0.046 0.732 0.499
F 2a 0.547 0.544 0.005
Sb has 3 or 4 S/F at 2.08–2.51 Å.

The lowest states of the two searches for Sb4S5F2, in the potential:
group  atoms  Å³/atom  meV/atom
P21       22    22.54       0.0
P21       22    22.54       0.0
P1        44    22.61       3.9
P1        22    22.57       4.1
P1        22    22.57       4.1
P21       22    22.52       5.5
P1        44    22.35       6.7
P1        44    22.35       6.7
P1        22    22.50       7.0
P1        22    22.68       7.3
P1        22    22.68       7.3
P21       22    22.47       9.3

The lowest of them:
P21; a 11.382, b 4.114, c 11.388, α 90.0, β 111.6, γ 90.0
Sb 2a 0.648 0.490 0.543
Sb 2a 0.122 0.942 0.624
Sb 2a 0.849 0.140 0.937
Sb 2a 0.401 0.244 0.859
S 2a 0.957 0.532 0.605
S 2a 0.708 0.088 0.402
S 2a 0.044 0.034 0.894
S 2a 0.423 0.132 0.082
S 2a 0.449 0.574 0.360
F 2a 0.274 0.574 0.865
F 2a 0.811 0.479 0.805
Sb has 3 S/F at 1.98–2.57 Å.

The lowest states of the two searches for Sb2SF4, in the potential:
group  atoms  Å³/atom  meV/atom
P-1       14    19.31       0.0
P21       14    18.68       0.5
P21       14    18.62       0.6
P1        14    18.60       1.4
P1        14    18.58       1.4
Cc        14    18.94       1.5
Cm        14    18.23       2.8
P21       14    19.08       2.9
P1        14    18.04       3.0
P1        28    18.64       3.0
Pc        14    18.07       3.2
Pc        14    18.09       3.2

The lowest of them:
P-1; a 5.920, b 6.158, c 7.480, α 92.0, β 97.0, γ 91.2
Sb 2i 0.155 0.258 0.590
Sb 2i 0.319 0.717 0.002
S 2i 0.596 0.595 0.810
F 2i 0.988 0.014 0.675
F 2i 0.083 0.410 0.807
F 2i 0.148 0.654 0.515
F 2i 0.558 0.896 0.165
Sb has 3 S/F at 1.94–2.44 Å.

The lowest states of the two searches for Sb3S2F5, in the potential:
group  atoms  Å³/atom  meV/atom
P1        20    19.94       0.0
P1        20    20.05       1.9
P1        20    20.11       3.0
P1        20    20.81       3.1
P1        20    19.50       3.7
P1        20    19.80       3.9
Imm2      10    17.46       9.3
P1        20    19.58      11.5
P1        20    17.46      15.1
Cm        10    17.54      15.4
P1        20    17.75      15.6
P1        20    18.16      15.8

The lowest of them:
P1; a 4.255, b 8.846, c 10.692, α 93.5, β 96.7, γ 90.6
Sb 0.793 0.131 0.814
Sb 0.698 0.354 0.143
Sb 0.314 0.990 0.229
Sb 0.188 0.690 0.843
Sb 0.308 0.376 0.521
Sb 0.870 0.745 0.429
S 0.713 0.788 0.206
S 0.286 0.948 0.451
S 0.706 0.201 0.322
S 0.207 0.537 0.342
F 0.146 0.304 0.114
F 0.328 0.172 0.787
F 0.648 0.735 0.842
F 0.112 0.828 0.714
F 0.760 0.445 0.540
F 0.301 0.549 0.647
F 0.207 0.861 0.964
F 0.774 0.171 0.639
F 0.839 0.343 0.859
F 0.622 0.166 0.033
Sb has 3 S/F at 1.90–2.56 Å.

The lowest states of the two searches for Sb2S5, in the potential:
group  atoms  Å³/atom  meV/atom
P21/c     28    24.58       0.0
P21/c     56    25.36       0.3
P-1       28    25.42       0.4
P21       28    24.56       1.0
P1        28    24.59       2.6
P1        56    24.61       3.0
P21       28    24.69       3.5
P1        28    24.52       3.6
P21/c     28    24.79       4.2
P21/c     28    24.78       4.2
P21       14    25.75       4.7
P1        56    25.55       5.4

The lowest of them:
P21/c; a 8.072, b 5.963, c 14.726, α 90.0, β 103.8, γ 90.0
Sb 4e 0.419 0.065 0.124
Sb 4e 0.909 0.122 0.090
S 4e 0.790 0.044 0.315
S 4e 0.103 0.257 0.485
S 4e 0.759 0.124 0.773
S 4e 0.304 0.140 0.807
S 4e 0.629 0.247 0.987
Sb has 3 S at 2.44–2.59 Å; S–S contacts of 2.07–2.09 Å.
